# A search under pressure: Cs2KZn6H12Au3N6O30

DFT here is VASP in r²SCAN+rVV10.

ZnO at 5 GPa, as DFT relaxed it:
P63mc; a 3.199, b 3.199, c 5.145, α 90.0, β 90.0, γ 120.0
Zn 2b 0.667 0.333 0.500
O 2b 0.667 0.333 0.880
Zn has 4 O at 1.95–1.96 Å.

VASP's OSZICAR for ZnO at 5 GPa, and the stress from its OUTCAR, to which the script adds a correction for the finite basis (the Pulay stress):
       N       E                     dE             d eps       ncg     rms          rms(c)
DAV:   1    -0.351995084597E+02   -0.35200E+02   -0.76845E-01  2960   0.316E+01    0.150E+00
DAV:   2    -0.351367829322E+02    0.62726E-01   -0.28498E-01  2864   0.253E+01    0.198E-01
DAV:   3    -0.351380467491E+02   -0.12638E-02   -0.59640E-03  3024   0.263E+00    0.148E-01
DAV:   4    -0.351379293995E+02    0.11735E-03   -0.57845E-04  3264   0.557E-01    0.617E-02
DAV:   5    -0.351378204483E+02    0.10895E-03   -0.10464E-04  2944   0.167E-01    0.109E-02
DAV:   6    -0.351378199629E+02    0.48538E-06   -0.14450E-05  3296   0.654E-02    0.774E-03
DAV:   7    -0.351378285585E+02   -0.85956E-05   -0.21127E-06  1888   0.273E-02    0.185E-03
DAV:   8    -0.351378260249E+02    0.25336E-05   -0.49076E-07  1664   0.103E-02    0.313E-04
DAV:   9    -0.351378254634E+02    0.56152E-06   -0.10356E-07  1376   0.790E-03
   1 F= -.35137825E+02 E0= -.35137825E+02  d E =-.468999E-32
  in kB      47.69106    47.69106    48.72965    -0.00000     0.00000    -0.00000
  external pressure =       48.04 kB  Pullay stress =        0.00 kB

Au at 5 GPa, as DFT relaxed it:
Fm-3m; a 4.064, b 4.064, c 4.064, α 90.0, β 90.0, γ 90.0
Au 4b 0.500 0.000 0.000
Au has 12 neighbours at 2.87 Å.

VASP's OSZICAR for Au at 5 GPa, and the stress from its OUTCAR, to which the script adds a correction for the finite basis (the Pulay stress):
       N       E                     dE             d eps       ncg     rms          rms(c)
DAV:   1    -0.494329528904E+02   -0.49433E+02   -0.59510E-01  8040   0.126E+01    0.528E+00
DAV:   2    -0.494201886378E+02    0.12764E-01   -0.84858E-03  7920   0.176E+00    0.349E+00
DAV:   3    -0.494195470279E+02    0.64161E-03   -0.33742E-03  7928   0.841E-01    0.624E-01
DAV:   4    -0.494194252640E+02    0.12176E-03   -0.28047E-04  7376   0.450E-01    0.304E-02
DAV:   5    -0.494194348971E+02   -0.96331E-05   -0.14398E-05  6760   0.379E-02    0.184E-02
DAV:   6    -0.494194370858E+02   -0.21887E-05   -0.35150E-07  6280   0.139E-02    0.121E-03
DAV:   7    -0.494194371558E+02   -0.69903E-07   -0.77743E-08  3824   0.277E-03
   1 F= -.49419437E+02 E0= -.49418959E+02  d E =-.955955E-03
  in kB      51.37849    51.37849    51.37849    -0.00000    -0.00000    -0.00000
  external pressure =       51.38 kB  Pullay stress =        0.00 kB

Au2O3 at 5 GPa, as DFT relaxed it:
Fdd2; a 10.516, b 12.781, c 3.710, α 90.0, β 90.0, γ 90.0
Au 16b 0.632 0.954 0.246
O 8a 0.000 0.000 0.080
O 16b 0.731 0.582 0.871
Au has 4 O at 1.95–2.05 Å.

VASP's OSZICAR for Au2O3 at 5 GPa, and the stress from its OUTCAR, to which the script adds a correction for the finite basis (the Pulay stress):
       N       E                     dE             d eps       ncg     rms          rms(c)
DAV:   1    -0.233860285636E+03   -0.23386E+03   -0.29839E+00 17468   0.207E+01    0.797E+00
DAV:   2    -0.233843086345E+03    0.17199E-01   -0.15588E-01 19004   0.693E+00    0.608E+00
DAV:   3    -0.233845813034E+03   -0.27267E-02   -0.36214E-02 17724   0.410E+00    0.235E+00
DAV:   4    -0.233836526032E+03    0.92870E-02   -0.87026E-03 18764   0.210E+00    0.353E-01
DAV:   5    -0.233836824688E+03   -0.29866E-03   -0.39390E-03 17708   0.418E-01    0.103E-01
DAV:   6    -0.233836786616E+03    0.38072E-04   -0.14771E-04 16596   0.173E-01    0.649E-02
DAV:   7    -0.233836796024E+03   -0.94086E-05   -0.37622E-05 13852   0.565E-02    0.186E-02
DAV:   8    -0.233836798217E+03   -0.21926E-05   -0.36925E-06  7076   0.403E-02
   1 F= -.23383680E+03 E0= -.23383680E+03  d E =-.595418E-11
  in kB      47.30625    47.34592    46.96610     0.00000     0.00000     0.00000
  external pressure =       47.21 kB  Pullay stress =        0.00 kB

KNO3 at 5 GPa, as DFT relaxed it:
Pmmn (origin choice 1); a 4.796, b 5.277, c 4.579, α 90.0, β 90.0, γ 90.0
K 2a 0.000 0.000 0.603
N 2b 0.500 0.000 0.005
O 4e 0.500 0.205 0.869
O 2b 0.500 0.000 0.279
K has 12 O at 2.66–2.90 Å; N has 3 O at 1.25 Å.

VASP's OSZICAR for KNO3 at 5 GPa, and the stress from its OUTCAR, to which the script adds a correction for the finite basis (the Pulay stress):
       N       E                     dE             d eps       ncg     rms          rms(c)
DAV:   1    -0.797460273763E+02   -0.79746E+02   -0.15062E+00  3280   0.171E+01    0.114E+00
DAV:   2    -0.797369052733E+02    0.91221E-02   -0.87228E-02  4368   0.313E+00    0.656E-01
DAV:   3    -0.797366947937E+02    0.21048E-03   -0.60071E-03  3744   0.674E-01    0.376E-01
DAV:   4    -0.797366065750E+02    0.88219E-04   -0.17111E-03  4304   0.346E-01    0.102E-01
DAV:   5    -0.797365970101E+02    0.95648E-05   -0.16819E-04  3728   0.150E-01    0.792E-02
DAV:   6    -0.797366021673E+02   -0.51571E-05   -0.18209E-05  3872   0.503E-02    0.412E-02
DAV:   7    -0.797366058875E+02   -0.37202E-05   -0.67608E-06  3008   0.306E-02    0.454E-03
DAV:   8    -0.797366059333E+02   -0.45802E-07   -0.26034E-06  2656   0.154E-02
   1 F= -.79736606E+02 E0= -.79736606E+02  d E =-.593893E-25
  in kB      46.13186    47.65668    47.19046     0.00000     0.00000     0.00000
  external pressure =       46.99 kB  Pullay stress =        0.00 kB

CsNO3 at 5 GPa, as DFT relaxed it:
P31; a 10.258, b 10.258, c 7.280, α 90.0, β 90.0, γ 120.0
Cs 3a 0.110 0.887 0.359
Cs 3a 0.447 0.209 0.007
Cs 3a 0.435 0.548 0.385
N 3a 0.064 0.870 0.829
N 3a 0.469 0.236 0.474
N 3a 0.440 0.576 0.919
O 3a 0.974 0.883 0.724
O 3a 0.201 0.944 0.798
O 3a 0.012 0.782 0.962
O 3a 0.564 0.343 0.377
O 3a 0.434 0.104 0.433
O 3a 0.414 0.264 0.610
O 3a 0.522 0.612 0.780
O 3a 0.354 0.442 0.960
O 3a 0.445 0.678 0.019
Cs has 12 O at 2.92–3.49 Å; N has 3 O at 1.24–1.26 Å.

VASP's OSZICAR for CsNO3 at 5 GPa, and the stress from its OUTCAR, to which the script adds a correction for the finite basis (the Pulay stress):
       N       E                     dE             d eps       ncg     rms          rms(c)
DAV:   1    -0.522545660363E+03   -0.52255E+03   -0.72611E+00  3872   0.187E+01    0.415E+00
DAV:   2    -0.522512888295E+03    0.32772E-01   -0.65030E-01  4696   0.457E+00    0.290E+00
DAV:   3    -0.522511061368E+03    0.18269E-02   -0.13349E-01  4880   0.138E+00    0.146E+00
DAV:   4    -0.522511872320E+03   -0.81095E-03   -0.67463E-02  4928   0.138E+00    0.837E-01
DAV:   5    -0.522508057171E+03    0.38151E-02   -0.96934E-03  4672   0.528E-01    0.227E-01
DAV:   6    -0.522507945327E+03    0.11184E-03   -0.63391E-03  4928   0.316E-01    0.161E-01
DAV:   7    -0.522507912974E+03    0.32353E-04   -0.56346E-04  4824   0.138E-01    0.298E-02
DAV:   8    -0.522507909714E+03    0.32601E-05   -0.43232E-05  3072   0.269E-02
   1 F= -.52250791E+03 E0= -.52250791E+03  d E =-.576482E-13
  in kB      46.70574    46.70574    46.31839     0.00000    -0.00000     0.00000
  external pressure =       46.58 kB  Pullay stress =        0.00 kB
